# Excerpts of the magnetic runs: Hg2Ge3Ru3Pb4F44 (part 3 of 3)

These runs are our DFT code's, and start from VASP's structure. Unless another functional is named they are based on r²SCAN, with a Hubbard U where the polymorph has one.

The nominal charges in Hg2Ge3Ru3Pb4F44 are Hg +2, Ge +4, Ru +4, Pb +4 and F -1.

Peaks in that Monte Carlo, polymorph S139
spins  peak of m's variance (K)  maximum of smoothed C (K)  its height (k_B a spin)
432    0.18                      0.169                      1.19
1152   0.18                      0.0675                     1.19
3456   0.18                      0.0962                     1.26
peak of m's variance for 8 sets of couplings drawn from the fit's errors, each cooled through half as many temperatures, 432 spins (K): 0.34, 0.18, 0.21, 0.28, 0.16, 0.19, 0.26, 0.29
their standard deviation (K): 0.06
m at the lowest temperature (0.0189 K), from the smallest cell to the largest: 0.962, 0.962, 0.963
the largest cell's strongest wavevector at the 32 temperatures below the peak: 0 0 0.5 at 32
its highest m there: 0.963

The lowest order after its own relaxation in r²SCAN+U+D4, polymorph S139. A supercell has its own k-mesh, so this energy doesn't compare with the primitive cell's
state         atoms  volume (Å³ an atom)  space group  E (eV)         gap (eV)  moments (μB)
lowest order  112    14.387               P1           -283072.32103  1.673     F |m| 0.00 to 0.16 Ru +1.56,+1.19,+1.63,-1.56,-1.19,-1.63



Our DFT code, the lowest of the runs with spin–orbit coupling, polymorph S139. Fully relativistic potentials give this energy a zero of its own.
  R²SCAN+U gives a shell that isn't half full too little orbital moment, in an f shell by several times, so its orbital and total
  moments here are unreliable
Magnetization: |M| = 0.0000 μB,  M = (+0.0000, +0.0000, +0.0000) μB
E sigma→0 (E₀):  -282638.206811 eV
--- Hubbard shell moments (per corrected site; Tr N in electrons; μ in μ_B) ---
  shell 0 (Ru): Tr N=5.5231  μ_S=(-0.5296, +0.3562, +2.0364)  μ_L=(+0.0090, -0.0067, -0.0264)  μ=(-0.5206, +0.3495, +2.0099)
  shell 1 (Ru): Tr N=5.7524  μ_S=(-0.4029, +0.2705, +1.5529)  μ_L=(-0.0241, +0.0082, +0.0544)  μ=(-0.4271, +0.2787, +1.6073)
  shell 2 (Ru): Tr N=5.5019  μ_S=(-0.5350, +0.3596, +2.0577)  μ_L=(+0.0057, -0.0049, -0.0292)  μ=(-0.5293, +0.3547, +2.0285)
  shell 3 (Ru): Tr N=5.5231  μ_S=(+0.5296, -0.3562, -2.0364)  μ_L=(-0.0090, +0.0067, +0.0264)  μ=(+0.5206, -0.3495, -2.0099)
  shell 4 (Ru): Tr N=5.7524  μ_S=(+0.4029, -0.2705, -1.5529)  μ_L=(+0.0241, -0.0082, -0.0544)  μ=(+0.4271, -0.2787, -1.6073)
  (the other shells' lines are left out)



Our DFT code, high-frequency dielectric tensor by linear response in HSE06, polymorph S139, and the hybrid's share of exact exchange
  2.477    0.037   -0.007
  0.037    2.489    0.008
 -0.007    0.008    2.486
3 / trace = 3 / 7.453 = 0.403
Our DFT code warned that the k-mesh looks too coarse for this response.

On the structure relaxed in r2SCAN+EpsX+D4, polymorph S139 (112 atoms, P1, 14.135 Å³ an atom). The gaps are between the points of a coarse k-mesh, and so are upper limits
method and order                E (eV)         gap (eV)  net moment (μB)  moments (μB)
r2SCAN+EpsX+D4, lowest order    -282954.24156  4.935     0.0              F |m| 0.00 to 0.16 Ru +1.62,+1.20,+1.70,-1.62,-1.20,-1.70
r2SCAN+EpsX+D4, parallel spins  -282954.24114  4.905     16.0             F |m| 0.00 to 0.16 Ru +1.62,+1.20,+1.70,+1.62,+1.20,+1.70
HSE06+D4, lowest order          -282704.47078  1.924     0.0              F |m| 0.00 to 0.18 Ru +1.51,+1.14,+1.59,-1.51,-1.14,-1.59

The lowest order's own cell after that relaxation, and its moments over 0.3 μB, polymorph S139
a =   1.4812   7.6991  -0.0977  (Å; length 7.841)
b =  -5.5577  -0.3681  12.7484  (Å; length 13.912)
c =  15.9812  -0.0280   0.3457  (Å; length 15.985)
element  fractional position   moment (μB)
Ru       0.5640 0.0634 0.3900  +1.62
Ru       0.7922 0.4046 0.6109  +1.20
Ru       0.9546 0.7459 0.8184  +1.70
Ru       0.5640 0.0634 0.8900  -1.62
Ru       0.7922 0.4046 0.1109  -1.20
Ru       0.9546 0.7459 0.3184  -1.70

Starting structure, polymorph S150, as r²SCAN+rVV10 relaxed it
atoms  volume (Å³ an atom)
56     13.851

Our DFT code, linear response in r²SCAN+U, polymorph S150, in a first state, with U in = Ru 4.0 eV, cell repeated 1×1×1
Crystal: 56 atoms, lattice volume = 775.658 Å³
Ru (atom 47 and its equivalents): n₀ = 5.5677, χ₀ = -0.2974 eV⁻¹, χ = -0.1447 eV⁻¹, U = 3.545 eV
Ru (atom 48 and its equivalents): n₀ = 5.5210, χ₀ = -0.3602 eV⁻¹, χ = -0.1591 eV⁻¹, U = 3.508 eV
Ru (atom 49 and its equivalents): n₀ = 5.4862, χ₀ = -0.3452 eV⁻¹, χ = -0.1590 eV⁻¹, U = 3.391 eV

Our DFT code, linear response in r²SCAN+U, polymorph S150, in the lowest state of the search below, with U in = Ru 3.48 eV, cell repeated 1×1×1
Crystal: 56 atoms, lattice volume = 775.658 Å³
Ru (atom 47 and its equivalents): n₀ = 5.7808, χ₀ = -0.2836 eV⁻¹, χ = -0.1421 eV⁻¹, U = 3.510 eV
Ru (atom 48 and its equivalents): n₀ = 5.5332, χ₀ = -0.3621 eV⁻¹, χ = -0.1608 eV⁻¹, U = 3.456 eV
Ru (atom 49 and its equivalents): n₀ = 5.4990, χ₀ = -0.3486 eV⁻¹, χ = -0.1601 eV⁻¹, U = 3.380 eV

U by element, polymorph S150. The U used comes from the state before the last search, as the mean over that element's sites, and the last column is how far it moves when recalculated in that search's lowest state
element  U used (eV)  from             change (eV)
Ru       3.48         linear response  -0.03

Occupation-matrix control in r²SCAN+U, polymorph S150, Ru with 4 electrons on one of the cell's three Ru ions, over which the whole cell's energy is shared, while the others start as they last ended: 9 of 9 starts converged (the shell has 5 high-spin fillings), and the lowest 9 are listed
start                     above lowest (eV an ion)  gap (eV)  moments (μB)
↑ z2 xz yz xy, ↓ none     0.0000                    1.91      F |m| 0.00 to 0.17 Ru |m| 1.12 to 1.62
↑ xz yz, ↓ xz yz          0.0000                    1.91      F |m| 0.00 to 0.17 Ru |m| 1.12 to 1.62
↑ xz yz xy, ↓ xz          0.6899                    0.66      F |m| 0.00 to 0.17 Ru |m| 1.12 to 1.62
↑ xz yz xy, ↓ yz          0.6956                    0.60      F |m| 0.00 to 0.16 Ru |m| 1.13 to 1.62
↑ xz yz x2-y2 xy, ↓ none  1.3462                    0.12      F |m| 0.00 to 0.17 Ru |m| 1.59 to 2.15
↑ z2 xz x2-y2 xy, ↓ none  1.3462                    0.12      F |m| 0.00 to 0.17 Ru |m| 1.59 to 2.15
↑ z2 yz x2-y2 xy, ↓ none  1.3462                    0.12      F |m| 0.00 to 0.17 Ru |m| 1.59 to 2.15
↑ z2 xz yz x2-y2, ↓ none  1.3464                    0.12      F |m| 0.00 to 0.17 Ru |m| 1.59 to 2.15
↑ xz xy, ↓ xz xy          1.4357                    0.93      F |m| 0.00 to 0.16 Ru |m| 0.01 to 1.63

Occupation-matrix control in r²SCAN+U, polymorph S150, Ru with 3 electrons on two of the cell's three Ru ions, over which the whole cell's energy is shared, while the others start as they last ended: 12 of 12 starts converged, and the lowest 12 end within 1 meV an ion of each other
above lowest (eV an ion)  gap (eV)  moments (μB)
0.0000                    1.91      F |m| 0.00 to 0.17 Ru |m| 1.12 to 1.62

Our DFT code, U-ramping in r²SCAN+U, polymorph S150 (some columns)
ramp step   1: up U = 0.0000 eV  F+E_penalty+E_count = -141541.19842074 eV  (n_scf = 29, accepted)
ramp step   2: up U = 0.2500 eV  F+E_penalty+E_count = -141540.58541902 eV  (n_scf = 12, accepted)
ramp step   3: up U = 0.5000 eV  F+E_penalty+E_count = -141539.97488285 eV  (n_scf = 12, accepted)
ramp step   4: up U = 1.0000 eV  F+E_penalty+E_count = -141538.76108059 eV  (n_scf = 13, accepted)
ramp step   5: up U = 1.5000 eV  F+E_penalty+E_count = -141537.55663649 eV  (n_scf = 13, accepted)
ramp step   6: up U = 2.2500 eV  F+E_penalty+E_count = -141535.76646258 eV  (n_scf = 15, accepted)
ramp step   7: up U = 3.0000 eV  F+E_penalty+E_count = -141533.99476517 eV  (n_scf = 15, accepted)
ramp step   8: up U = 3.4800 eV  F+E_penalty+E_count = -141532.87009050 eV  (n_scf = 15, accepted)

The routes to the ground state at that U, polymorph S150. Each is named for its start, which the run is free to leave. The fillings tried have the nominal charge's count of electrons, or one within an electron of it. Where none of them beat the state that the search began with, an element's lowest filling is that state's
route                          E (eV)         gap (eV)  moments (μB)
lowest of all                  -141532.87009  1.905     F |m| 0.00 to 0.17 Ru +1.12,+1.55,+1.62
each element's lowest filling  -141532.87008  1.906     F |m| 0.00 to 0.17 Ru +1.12,+1.55,+1.62
Our code's search              -141532.87009  1.905     F |m| 0.00 to 0.17 Ru +1.12,+1.55,+1.62
U-ramping                      -141532.87009  1.905     F |m| 0.00 to 0.17 Ru +1.12,+1.55,+1.62

The state that goes on, after relaxation of the cell and atoms in r²SCAN+U+D4, polymorph S150
state      atoms  volume (Å³ an atom)  space group  E (eV)         gap (eV)  moments (μB)
filling 1  56     14.11                P1           -141535.89056  2.167     F |m| 0.00 to 0.17 Ru +1.13,+1.55,+1.63

The primitive cell to which the supercells and wavevectors below refer, and its spins, polymorph S150
a =   7.7672   0.0563   0.0165  (Å; length 7.767)
b =   1.7726   8.1462  -0.0518  (Å; length 8.337)
c =   2.4651   0.3425  12.5111  (Å; length 12.756)
element  fractional position   moment (μB)
Ru       0.3155 0.7851 0.9803  +1.12
Ru       0.7406 0.5420 0.0550  +1.55
Ru       0.8981 0.9673 0.7321  +1.63

Collinear spin orders in r²SCAN+U, polymorph S150: the lowest 14 of 32, each against parallel spins in its own supercell (rows of the matrix on the primitive cell)
supercell    spins   above parallel (meV a primitive cell)  gap (eV)
200/010/001  uudddu  -0.223                                 2.19
101/010/002  uddduu  -0.221                                 2.19
101/011/002  ududud  -0.176                                 2.19
110/020/001  uuuddd  -0.174                                 2.19
110/020/001  uudddu  -0.153                                 2.19
101/011/002  uddduu  -0.149                                 2.19
100/010/002  uddduu  -0.139                                 2.17
100/010/001  uud     -0.137                                 2.16
101/010/002  ududud  -0.086                                 2.19
100/020/001  uuuddd  -0.085                                 2.17
200/010/001  uuuddd  -0.084                                 2.19
100/011/002  ududud  -0.084                                 2.17
100/020/001  uudddu  -0.064                                 2.17
100/011/002  uddduu  -0.064                                 2.17

The order that is called the lowest from here on, polymorph S150
uddduu in 101/010/002
It lies 0.002 meV a primitive cell above uudddu in 200/010/001, and is taken because a near-tie goes to the earlier supercell in a fixed list, and to parallel spins.

Heisenberg fit, E = −Σ J s·s′ over pairs of unit spins within 10.25 Å, polymorph S150: 32 orders, rms energy 1.535 meV, rms miss of an order that is left out 0.241 meV
pair   distance (Å)  pairs a cell  J (meV)         error (meV)
Ru–Ru  3.74–3.74     1             1.114           0.040
Ru–Ru  4.91–4.91     1             0.001           0.039
Ru–Ru  5.20–5.20     1             -0.052          0.039
Ru–Ru  5.40–5.44     2             -0.014          0.025
Ru–Ru  6.27–6.27     1             -0.023          0.031
Ru–Ru  6.88–6.88     1             not determined
Ru–Ru  7.77–7.78     4             not determined
Ru–Ru  7.92–7.92     1             not determined
Ru–Ru  8.34–8.42     4             not determined
Ru–Ru  9.13–9.13     1             not determined
Ru–Ru  9.47–9.47     1             not determined
Ru–Ru  9.61–9.61     1             not determined
Ru–Ru  9.78–9.78     1             not determined
Ru–Ru  9.92–9.92     1             not determined
Ru–Ru  10.07–10.07   4             not determined
Ru–Ru  10.19–10.21   2             not determined

Our DFT code, HSE06, polymorph S150, the lowest order, run in supercell 101/010/002
Crystal: 112 atoms, lattice volume = 1580.359 Å³
Magnetization: 0.0000 μB (494.0000 up, 494.0000 down)
Absolute magnetization: 16.9015 μB (∫|ρ↑−ρ↓|, with the PAW one-centre terms)
E sigma→0 (E₀):  -282692.343062 eV

Our DFT code, HSE06, polymorph S150, a rival (uud in 100/010/001), run in supercell 101/010/002
Crystal: 112 atoms, lattice volume = 1580.359 Å³
Magnetization: 4.0000 μB (496.0000 up, 492.0000 down)
Absolute magnetization: 16.9022 μB (∫|ρ↑−ρ↓|, with the PAW one-centre terms)
E sigma→0 (E₀):  -282692.343080 eV


Classical Monte Carlo on the fitted couplings, without anisotropy, polymorph S150. Those that aren't determined keep the damped fit's own values. The order parameter m is the root of the spins' share in their strongest wavevector, and the other columns are the largest cell's. χ is from the net moment's mean square with nothing subtracted, so in a cell with a net moment it grows with the cell
T (K)   m, 432 spins  m, 1440 spins  m, 4032 spins  C (k_B a spin)  χ (μB/T a spin)  net moment / saturation  wavevector
0.0933  0.636         0.650          0.540          1.02            0.756            0.006                    0.5 0 0.5
0.124   0.536         0.470          0.492          1.21            0.916            0.007                    0.5 0 0.5
0.164   0.545         0.408          0.316          1.08            0.775            0.008                    0.5 0 0
0.218   0.357         0.260          0.175          1.00            0.806            0.009                    0.5 0 0.25
0.289   0.293         0.186          0.122          0.81            0.745            0.010                    0.5 0 0.375

Peaks in that Monte Carlo, polymorph S150
spins  peak of m's variance (K)  maximum of smoothed C (K)  its height (k_B a spin)
432    0.19                      0.218                      1.16
1440   0.15                      0.124                      1.23
4032   0.13                      0.203                      1.23
peak of m's variance for 8 sets of couplings drawn from the fit's errors, each cooled through half as many temperatures, 432 spins (K): 0.38, 0.21, 0.11, 0.12, 0.56, 0.26, 0.43, 0.18
their standard deviation (K): 0.16
m at the lowest temperature (0.0933 K), from the smallest cell to the largest: 0.636, 0.650, 0.540
the largest cell's strongest wavevector at the 5 temperatures below the peak: 0.5 0 0.5 at 5
its highest m there: 0.589, too low to establish an order with one wavevector

The lowest order after its own relaxation in r²SCAN+U+D4, polymorph S150. A supercell has its own k-mesh, so this energy doesn't compare with the primitive cell's
state         atoms  volume (Å³ an atom)  space group  E (eV)         gap (eV)  moments (μB)
lowest order  112    14.11                P1           -283071.78181  2.194     F |m| 0.00 to 0.17 Ru +1.12,-1.55,-1.63,-1.12,+1.55,+1.63



Our DFT code, the lowest of the runs with spin–orbit coupling, polymorph S150. Fully relativistic potentials give this energy a zero of its own.
  R²SCAN+U gives a shell that isn't half full too little orbital moment, in an f shell by several times, so its orbital and total
  moments here are unreliable
Magnetization: |M| = 0.0000 μB,  M = (-0.0000, -0.0000, -0.0000) μB
E sigma→0 (E₀):  -282637.548687 eV
--- Hubbard shell moments (per corrected site; Tr N in electrons; μ in μ_B) ---
  shell 0 (Ru): Tr N=5.7796  μ_S=(-0.9048, +0.8490, +1.0019)  μ_L=(-0.0252, +0.0197, +0.0294)  μ=(-0.9300, +0.8687, +1.0313)
  shell 1 (Ru): Tr N=5.5282  μ_S=(+1.2081, -1.1330, -1.3383)  μ_L=(-0.0176, +0.0161, +0.0185)  μ=(+1.1905, -1.1170, -1.3198)
  shell 2 (Ru): Tr N=5.4959  μ_S=(+1.2334, -1.1568, -1.3659)  μ_L=(-0.0157, +0.0165, +0.0178)  μ=(+1.2178, -1.1403, -1.3481)
  shell 3 (Ru): Tr N=5.7796  μ_S=(+0.9048, -0.8490, -1.0019)  μ_L=(+0.0252, -0.0197, -0.0294)  μ=(+0.9300, -0.8687, -1.0313)
  shell 4 (Ru): Tr N=5.5282  μ_S=(-1.2081, +1.1330, +1.3383)  μ_L=(+0.0176, -0.0161, -0.0185)  μ=(-1.1905, +1.1170, +1.3198)
  (the other shells' lines are left out)



Our DFT code, high-frequency dielectric tensor by linear response in HSE06, polymorph S150, and the hybrid's share of exact exchange
  2.600   -0.021   -0.012
 -0.021    2.552    0.053
 -0.012    0.053    2.578
3 / trace = 3 / 7.730 = 0.388
Our DFT code warned that the k-mesh looks too coarse for this response.

On the structure relaxed in r2SCAN+EpsX+D4, polymorph S150 (112 atoms, P1, 14.019 Å³ an atom). The gaps are between the points of a coarse k-mesh, and so are upper limits
method and order                E (eV)         gap (eV)  net moment (μB)  moments (μB)
r2SCAN+EpsX+D4, lowest order    -282958.7662   4.642     0.0              F |m| 0.00 to 0.16 Ru +1.13,-1.61,-1.68,-1.13,+1.61,+1.68
r2SCAN+EpsX+D4, parallel spins  -282958.76616  4.632     16.0             F |m| 0.00 to 0.16 Ru +1.13,+1.61,+1.68,+1.13,+1.61,+1.68
HSE06+D4, lowest order          -282704.42333  1.866     0.0              F |m| 0.00 to 0.18 Ru +1.08,-1.50,-1.58,-1.08,+1.50,+1.58

The lowest order's own cell after that relaxation, and its moments over 0.3 μB, polymorph S150
a =   1.6759   8.0633   0.0132  (Å; length 8.236)
b =  -5.2070   0.4270  12.7804  (Å; length 13.807)
c =  15.2259  -0.0056   0.0251  (Å; length 15.226)
element  fractional position   moment (μB)
Ru       0.7946 0.9737 0.6405  +1.13
Ru       0.5421 0.0563 0.3953  -1.61
Ru       0.9628 0.7256 0.8184  -1.68
Ru       0.7946 0.9737 0.1405  -1.13
Ru       0.5421 0.0563 0.8953  +1.61
Ru       0.9628 0.7256 0.3184  +1.68

Starting structure, polymorph S206, as r²SCAN+rVV10 relaxed it
atoms  volume (Å³ an atom)
56     14.240

Our DFT code, linear response in r²SCAN+U, polymorph S206, in a first state, with U in = Ru 4.0 eV, cell repeated 1×1×1
Crystal: 56 atoms, lattice volume = 797.427 Å³
Ru (atom 47 and its equivalents): n₀ = 5.5557, χ₀ = -0.5095 eV⁻¹, χ = -0.1491 eV⁻¹, U = 4.618 eV
Ru (atom 48 and its equivalents): n₀ = 5.5122, χ₀ = -0.6013 eV⁻¹, χ = -0.1733 eV⁻¹, U = 4.003 eV
Ru (atom 49 and its equivalents): n₀ = 5.4823, χ₀ = -0.3473 eV⁻¹, χ = -0.1592 eV⁻¹, U = 3.404 eV

Our DFT code, linear response in r²SCAN+U, polymorph S206, in the lowest state of an earlier search, with U in = Ru 4.01 eV, cell repeated 1×1×1
Crystal: 56 atoms, lattice volume = 797.427 Å³
Ru (atom 47 and its equivalents): n₀ = 5.7489, χ₀ = -0.2607 eV⁻¹, χ = -0.1389 eV⁻¹, U = 3.361 eV
Ru (atom 48 and its equivalents): n₀ = 5.5046, χ₀ = -0.3542 eV⁻¹, χ = -0.1594 eV⁻¹, U = 3.450 eV
Ru (atom 49 and its equivalents): n₀ = 5.4819, χ₀ = -0.3470 eV⁻¹, χ = -0.1592 eV⁻¹, U = 3.399 eV

Our DFT code, linear response in r²SCAN+U, polymorph S206, in the lowest state of the search below, with U in = Ru 3.4 eV, cell repeated 1×1×1
Crystal: 56 atoms, lattice volume = 797.427 Å³
Ru (atom 47 and its equivalents): n₀ = 5.7630, χ₀ = -0.2684 eV⁻¹, χ = -0.1410 eV⁻¹, U = 3.367 eV
Ru (atom 48 and its equivalents): n₀ = 5.5188, χ₀ = -0.3582 eV⁻¹, χ = -0.1605 eV⁻¹, U = 3.439 eV
Ru (atom 49 and its equivalents): n₀ = 5.4965, χ₀ = -0.3511 eV⁻¹, χ = -0.1604 eV⁻¹, U = 3.387 eV

U by element, polymorph S206. The U used comes from the state before the last search, as the mean over that element's sites, and the last column is how far it moves when recalculated in that search's lowest state
element  U used (eV)  from             change (eV)
Ru       3.4          linear response  0.0

Occupation-matrix control in r²SCAN+U, polymorph S206, Ru with 4 electrons on one of the cell's three Ru ions, over which the whole cell's energy is shared, while the others start as they last ended: 9 of 9 starts converged (the shell has 5 high-spin fillings), and the lowest 9 are listed
start                     above lowest (eV an ion)  gap (eV)  moments (μB)
↑ z2 xz yz xy, ↓ none     0.0000                    1.21      F |m| 0.00 to 0.17 Ru |m| 1.17 to 1.63
↑ xz yz, ↓ xz yz          0.3849                    1.47      F |m| 0.00 to 0.17 Ru |m| 0.01 to 1.63
↑ xz yz xy, ↓ yz          0.3978                    0.61      F |m| 0.00 to 0.17 Ru |m| 1.17 to 1.63
↑ xz yz xy, ↓ xz          0.4213                    0.62      F |m| 0.00 to 0.17 Ru |m| 1.17 to 1.63
↑ z2 xz yz x2-y2, ↓ none  1.1477                    0.01      F |m| 0.00 to 0.16 Ru |m| 1.50 to 2.16
↑ z2 xz x2-y2 xy, ↓ none  1.1477                    0.01      F |m| 0.00 to 0.16 Ru |m| 1.50 to 2.16
↑ z2 yz x2-y2 xy, ↓ none  1.1477                    0.01      F |m| 0.00 to 0.16 Ru |m| 1.50 to 2.16
↑ xz yz x2-y2 xy, ↓ none  1.1478                    0.01      F |m| 0.00 to 0.16 Ru |m| 1.50 to 2.16
↑ xz xy, ↓ xz xy          1.4941                    0.90      F |m| 0.00 to 0.17 Ru |m| 0.00 to 1.63

Occupation-matrix control in r²SCAN+U, polymorph S206, Ru with 3 electrons on two of the cell's three Ru ions, over which the whole cell's energy is shared, while the others start as they last ended: 12 of 12 starts converged, and the lowest 12 end within 1 meV an ion of each other
above lowest (eV an ion)  gap (eV)  moments (μB)
0.0000                    1.21      F |m| 0.00 to 0.17 Ru |m| 1.17 to 1.63

Our DFT code, U-ramping in r²SCAN+U, polymorph S206 (some columns)
ramp step   1: up U = 0.0000 eV  F+E_penalty+E_count = -141541.02147306 eV  (n_scf = 26, accepted)
ramp step   2: up U = 0.2500 eV  F+E_penalty+E_count = -141540.41274239 eV  (n_scf = 13, accepted)
ramp step   3: up U = 0.5000 eV  F+E_penalty+E_count = -141539.80733213 eV  (n_scf = 13, accepted)
ramp step   4: up U = 1.0000 eV  F+E_penalty+E_count = -141538.60623690 eV  (n_scf = 15, accepted)
ramp step   5: up U = 1.5000 eV  F+E_penalty+E_count = -141537.41655555 eV  (n_scf = 16, accepted)
ramp step   6: up U = 2.2500 eV  F+E_penalty+E_count = -141535.64882843 eV  (n_scf = 16, accepted)
ramp step   7: up U = 3.0000 eV  F+E_penalty+E_count = -141533.89778798 eV  (n_scf = 17, accepted)
ramp step   8: up U = 3.4000 eV  F+E_penalty+E_count = -141532.97019915 eV  (n_scf = 15, accepted)

The routes to the ground state at that U, polymorph S206. Each is named for its start, which the run is free to leave. The fillings tried have the nominal charge's count of electrons, or one within an electron of it. Where none of them beat the state that the search began with, an element's lowest filling is that state's
route                          E (eV)         gap (eV)  moments (μB)
lowest of all                  -141532.97058  1.205     F |m| 0.00 to 0.17 Ru -1.17,+1.58,+1.63
each element's lowest filling  -141532.9702   1.204     F |m| 0.00 to 0.17 Ru +1.17,+1.58,+1.63
Our code's search              -141532.97058  1.205     F |m| 0.00 to 0.17 Ru -1.17,+1.58,+1.63
U-ramping                      -141532.9702   1.205     F |m| 0.00 to 0.17 Ru +1.17,+1.58,+1.63

Unlike fillings after relaxation of the cell and atoms in r²SCAN+U+D4, polymorph S206. The spin orders are calculated on filling 1
state      atoms  volume (Å³ an atom)  space group  E (eV)         gap (eV)  moments (μB)
filling 1  56     14.65                P1           -141535.92585  1.558     F |m| 0.00 to 0.17 Ru +1.15,+1.58,+1.64
filling 2  56     14.668               P1           -141535.54509  1.822     F |m| 0.00 to 0.17 Ru +0.00,+1.58,+1.63

The same in HSE06+D4, polymorph S206
state      E (eV)         gap (eV)  moments (μB)
filling 1  -141352.37244  1.655     F |m| 0.00 to 0.18 Ru +1.15,+1.58,+1.64
filling 2  -141352.00963  1.956     F |m| 0.00 to 0.18 Ru +0.00,+1.58,+1.64

The primitive cell to which the supercells and wavevectors below refer, and its spins, polymorph S206
a =   7.9360  -0.0182   0.0390  (Å; length 7.936)
b =   1.6867   7.8392  -0.0122  (Å; length 8.019)
c =   2.2677   0.2422  13.1914  (Å; length 13.387)
element  fractional position   moment (μB)
Ru       0.0256 0.0189 0.2056  +1.16
Ru       0.7171 0.5426 0.0617  +1.58
Ru       0.9050 0.9916 0.7145  +1.64

Collinear spin orders in r²SCAN+U, polymorph S206: the lowest 14 of 20, each against parallel spins in its own supercell (rows of the matrix on the primitive cell)
supercell    spins   above parallel (meV a primitive cell)  gap (eV)
100/011/002  ududud  -0.565                                 1.57
200/010/001  uuuddd  -0.551                                 1.58
101/010/002  uudddu  -0.525                                 1.59
101/011/002  uudddu  -0.506                                 1.58
101/010/002  uuuddd  -0.494                                 1.58
100/011/002  uddduu  -0.491                                 1.57
200/010/001  uudddu  -0.468                                 1.58
100/010/001  udd     -0.461                                 1.57
110/020/001  uudddu  -0.455                                 1.58
101/011/002  uuuddd  -0.432                                 1.58
100/010/001  udu     -0.387                                 1.56
110/020/001  uddduu  0.007                                  1.58
101/011/002  ududud  0.031                                  1.58
100/010/001  uud     0.034                                  1.56

The order that is called the lowest from here on, polymorph S206
ududud in 100/011/002

Heisenberg fit, E = −Σ J s·s′ over pairs of unit spins within 7.82 Å, polymorph S206: 20 orders, rms energy 0.366 meV, rms miss of an order that is left out 0.007 meV
pair   distance (Å)  pairs a cell  J (meV)  error (meV)
Ru–Ru  4.88–4.88     1             -0.276   0.001
Ru–Ru  5.53–5.53     1             0.015    0.001
Ru–Ru  5.91–5.91     1             0.026    0.001
Ru–Ru  6.06–6.06     1             0.037    0.001
Ru–Ru  6.35–6.35     1             0.000    0.001
Ru–Ru  6.71–6.71     1             -0.012   0.001
Ru–Ru  6.83–6.83     1             -0.001   0.001
Ru–Ru  7.52–7.52     1             0.003    0.001

Our DFT code, HSE06, polymorph S206, the lowest order, run in supercell 100/011/002
Crystal: 112 atoms, lattice volume = 1640.829 Å³
Magnetization: 0.0000 μB (494.0000 up, 494.0000 down)
Absolute magnetization: 16.8924 μB (∫|ρ↑−ρ↓|, with the PAW one-centre terms)
E sigma→0 (E₀):  -282692.792627 eV

Our DFT code, HSE06, polymorph S206, a rival (uddduu in 100/011/002), run in supercell 100/011/002
Crystal: 112 atoms, lattice volume = 1640.829 Å³
Magnetization: 0.0000 μB (494.0000 up, 494.0000 down)
Absolute magnetization: 16.8983 μB (∫|ρ↑−ρ↓|, with the PAW one-centre terms)
E sigma→0 (E₀):  -282692.792504 eV

That rival above the lowest order, polymorph S206. It is the closest among the orders that fit one supercell with the lowest, kept their moments before the hybrid and differ from it in the fitted pairs' alignments. The hybrid's difference is rounded to a hundredth of a meV
functional  meV a primitive cell
r²SCAN+U    0.075
HSE06       0.060
other orders that lie below that rival in r²SCAN+U and weren't run in HSE06: 4, the nearest within 0.014 meV of the lowest

Classical Monte Carlo on the fitted couplings, without anisotropy, polymorph S206. The order parameter m is the root of the spins' share in their strongest wavevector, and the other columns are the largest cell's. χ is from the net moment's mean square with nothing subtracted, so in a cell with a net moment it grows with the cell
T (K)   m, 432 spins  m, 1440 spins  m, 3456 spins  C (k_B a spin)  χ (μB/T a spin)  net moment / saturation  wavevector
0.0694  0.862         0.859          0.853          1.18            1.19             0.006                    0 0.5 0.5
0.0921  0.817         0.808          0.803          1.06            1.26             0.008                    0 0.5 0.5
0.122   0.747         0.735          0.730          0.98            1.16             0.008                    0 0.5 0.5
0.162   0.649         0.627          0.629          1.03            1.08             0.010                    0 0.5 0.5
0.215   0.431         0.424          0.347          1.45            1.01             0.011                    0 0.5 0.5
0.286   0.260         0.163          0.117          0.73            0.841            0.011                    0.083 0.583 0.5
0.379   0.218         0.135          0.093          0.51            0.698            0.012                    0 0.5 0.375
0.503   0.198         0.118          0.081          0.47            0.581            0.012                    0.083 0.583 0.625

Peaks in that Monte Carlo, polymorph S206
spins  peak of m's variance (K)  maximum of smoothed C (K)  its height (k_B a spin)
432    0.22                      0.187                      1.25
1440   0.23                      0.122                      1.11
3456   0.22                      0.215                      1.33
peak of m's variance for 8 sets of couplings drawn from the fit's errors, each cooled through half as many temperatures, 432 spins (K): 0.19, 0.21, 0.21, 0.23, 0.19, 0.19, 0.2, 0.21
their standard deviation (K): 0.01
m at the lowest temperature (0.0277 K), from the smallest cell to the largest: 0.946, 0.945, 0.943
the largest cell's strongest wavevector at the 30 temperatures below the peak: 0 0.5 0.5 at 30
its highest m there: 0.943

The lowest order after its own relaxation in r²SCAN+U+D4, polymorph S206. A supercell has its own k-mesh, so this energy doesn't compare with the primitive cell's
state         atoms  volume (Å³ an atom)  space group  E (eV)         gap (eV)  moments (μB)
lowest order  112    14.65                P1           -283071.85423  1.566     F |m| 0.00 to 0.17 Ru +1.15,-1.58,+1.64,-1.15,+1.58,-1.64



Our DFT code, the lowest of the runs with spin–orbit coupling, polymorph S206. Fully relativistic potentials give this energy a zero of its own.
  R²SCAN+U gives a shell that isn't half full too little orbital moment, in an f shell by several times, so its orbital and total
  moments here are unreliable
Magnetization: |M| = 0.0000 μB,  M = (+0.0000, +0.0000, -0.0000) μB
E sigma→0 (E₀):  -282637.864344 eV
--- Hubbard shell moments (per corrected site; Tr N in electrons; μ in μ_B) ---
  shell 0 (Ru): Tr N=5.7644  μ_S=(+1.1370, -0.1265, -1.1353)  μ_L=(+0.0408, -0.0031, -0.0193)  μ=(+1.1778, -0.1297, -1.1546)
  shell 1 (Ru): Tr N=5.5162  μ_S=(-1.5121, +0.1680, +1.5086)  μ_L=(+0.0211, -0.0031, -0.0200)  μ=(-1.4911, +0.1649, +1.4886)
  shell 2 (Ru): Tr N=5.4948  μ_S=(+1.5322, -0.1699, -1.5287)  μ_L=(-0.0179, +0.0043, +0.0215)  μ=(+1.5144, -0.1656, -1.5072)
  shell 3 (Ru): Tr N=5.7644  μ_S=(-1.1370, +0.1265, +1.1353)  μ_L=(-0.0408, +0.0031, +0.0193)  μ=(-1.1778, +0.1297, +1.1546)
  shell 4 (Ru): Tr N=5.5162  μ_S=(+1.5121, -0.1680, -1.5086)  μ_L=(-0.0211, +0.0031, +0.0200)  μ=(+1.4911, -0.1649, -1.4886)
  (the other shells' lines are left out)



Our DFT code, high-frequency dielectric tensor by linear response in HSE06, polymorph S206, and the hybrid's share of exact exchange
  2.429    0.008    0.005
  0.008    2.484    0.023
  0.005    0.023    2.475
3 / trace = 3 / 7.388 = 0.406
Our DFT code warned that the k-mesh looks too coarse for this response.

On the structure relaxed in r2SCAN+EpsX+D4, polymorph S206 (112 atoms, P1, 14.422 Å³ an atom). The gaps are between the points of a coarse k-mesh, and so are upper limits
method and order                E (eV)         gap (eV)  net moment (μB)  moments (μB)
r2SCAN+EpsX+D4, lowest order    -282952.96423  4.762     0.0              F |m| 0.00 to 0.16 Ru +1.16,-1.63,+1.69,-1.16,+1.63,-1.69
r2SCAN+EpsX+D4, parallel spins  -282952.96408  4.761     16.0             F |m| 0.00 to 0.16 Ru +1.16,+1.63,+1.69,+1.16,+1.63,+1.69
HSE06+D4, lowest order          -282704.26033  1.697     0.0              F |m| 0.00 to 0.19 Ru +1.10,-1.52,+1.58,-1.10,+1.52,-1.58

The lowest order's own cell after that relaxation, and its moments over 0.3 μB, polymorph S206
a =  -7.9561   0.0295  -0.0824  (Å; length 7.957)
b =  -0.6665   7.4958 -13.0581  (Å; length 15.071)
c =   3.9307  -8.0747 -13.0152  (Å; length 15.813)
element  fractional position   moment (μB)
Ru       0.3569 0.4071 0.3857  +1.16
Ru       0.4768 0.7422 0.1979  -1.63
Ru       0.7490 0.6339 0.6497  +1.69
Ru       0.8569 0.9071 0.8857  -1.16
Ru       0.9768 0.2422 0.6979  +1.63
Ru       0.2490 0.1339 0.1497  -1.69
